# Thermal expansion and heat capacity: NaB4SbF16, polymorph F2

The nominal charges in NaB4SbF16 are Na +1, B +3, Sb +3 and F -1.

The phonons here are calculated in the learned interatomic potential that was used for the structure search.

Polymorph F2's values are those of ordering F2-1 (P1, 44 atoms) alone. It stands for 100% of the weight at 300 K, which is its own and that of any other orderings that weren't calculated and are assigned to it. It is periodic, so disorder among the sites isn't included.

## Polymorph F2

The ordering (P1, 44 atoms) was taken from DFT and relaxed again in the learned potential, since phonons need a structure at rest in the forces that are used. Its volume went from 12.345 to 12.844 Å³ per atom, a change of 4.0%, and the furthest that an atom moved within the cell was 0.227 Å. The conventional cell is then a = 4.794, b = 9.596 and c = 12.421 Å, with α = 98.4°, β = 91.5° and γ = 89.8°.

The force constants come from moving each of the 44 atoms of the primitive cell by ±0.02 Å along three axes, in a supercell of 2728 atoms. On a mesh of 12×6×4 wave vectors, which avoids Γ, the frequencies reach 44.42 THz and average 13.07 THz. As interpolated, the lowest is imaginary, at 0.39i THz, and the 0.03% of the modes that are imaginary or under 0.1 THz are left out of every sum.

The softest interpolated modes were calculated again in supercells that hold their wave vectors, which are given in the conventional cell's reciprocal axes.

| q | Atoms in the supercell | Lowest mode as interpolated (THz) | Calculated directly (THz) |
| --- | --- | --- | --- |
| (1/21, −2/21, 1/7) | 924 | 0.40i | 0.31 |
| (0, 0, 1/5) | 220 | 0.25i | 0.24 |

The harmonic modes give the following.

| T (K) | Heat capacity at a fixed cell (J/(K mol of atoms)) | Vibrational entropy (J/(K mol of atoms)) |
| --- | --- | --- |
| 50 | 5.76 | 3.79 |
| 100 | 9.84 | 9.18 |
| 150 | 12.48 | 13.70 |
| 200 | 14.55 | 17.58 |
| 250 | 16.20 | 21.01 |
| 300 | 17.53 | 24.09 |
| 350 | 18.62 | 26.87 |
| 400 | 19.52 | 29.42 |
| 450 | 20.26 | 31.76 |
| 500 | 20.87 | 33.93 |
| 600 | 21.82 | 37.82 |
| 700 | 22.49 | 41.24 |
| 800 | 22.97 | 44.28 |
| 900 | 23.33 | 47.00 |
| 1000 | 23.60 | 49.48 |

As a test, six supercells were drawn from the harmonic phonons' own distribution of displacements, with zero-point motion. This is the rms force that the harmonic constants miss in them, as a share of the whole, at the first of 100, 300 and 600 K where it passes 40%. The test's supercell is smaller than the phonons', and has harmonic constants of its own. A large share need not shift an element's mean frequency much.

| T (K) | All atoms of F2 | B | F | Na | Sb |
| --- | --- | --- | --- | --- | --- |
| 300 | 53% | 33% | 63% | 53% | 33% |

Polymorph F2's thermal expansion couldn't be calculated. To first order, warming to 300 K would strain it by 1.4% in the mean and 3.2% along one direction, and that theory is used only up to 1.7% and 3%. On the 12×6×4 mesh that gives the expansion, which can miss softer modes between its points, its lowest interpolated branch reaches 0.39i THz, and so soft a branch can make the strains from warming far too large. With the force constants interpolated between the supercell's own wave vectors, F2 has imaginary modes down to 0.40i THz, which are left out of any sum that meets them. At q = (1/21, −2/21, 1/7) in the conventional cell's reciprocal axes, interpolation gives 0.40i THz, and a supercell that holds that wave vector gives 0.31 THz. So that mode is an artefact of the interpolation. False softness tends to overstate the atoms' thermal motion, and makes other values that hang on the lowest modes less sure. In F2 53% of the rms force at 300 K isn't harmonic, so its values at that temperature and above are rough. No separate long-range electric term is added to the phonons, so the splitting of longitudinal from transverse optical modes is missing at Γ and rough near it. Values above room temperature assume that the phase survives.
